# A search for the first reaction for S36: Ca9Ge4Kr5O27

Its self-consistent runs, the preliminary ones and those for corrections included. Energies and band edges depend on the program, functional, cutoff and k-points
| Program | Functional | Cutoff (eV) | Cell | Å³/atom | k-points | Energy (eV) | Pressure (GPa) | Largest force (eV/Å) |
| --- | --- | --- | --- | --- | --- | --- | --- | --- |
| VASP | r2scan+rvv10 (spin) | 500 | Kr1 | 54.180 | 10 | −12.25009 |  | 0.0000 |
| VASP | r2scan+rvv10 | 600 | Kr1 | 43.948 | 8 | −12.26889 | 0.001 | 0.0000 |
| VASP | r2scan+rvv10 | 600 | Kr1 | 44.009 | 8 | −12.26890 | 0.000 | 0.0000 |
| VASP | r2scan+rvv10 | 600 | Kr1 | 44.009 | 22 | −12.26941 | −0.014 | 0.0000 |
| VASP | r2scan+rvv10 (spin) | 500 | O8 | 12.975 | 12 | −45.84282 |  | 0.6843 |
| VASP | r2scan+rvv10 (spin) | 600 | O8 | 16.455 | 12 | −46.56322 | 0.073 | 0.0369 |
| VASP | r2scan+rvv10 (spin) | 600 | O8 | 16.382 | 9 | −46.56355 | 0.006 | 0.0039 |
| VASP | r2scan+rvv10 | 500 | O8 | 16.382 | 9 | −40.87446 |  | 0.2175 |
| VASP | r2scan+rvv10 (spin) | 500 | O8 | 16.382 | 9 | −46.54379 |  | 0.1064 |
| VASP | r2scan+rvv10 (spin) | 500 | O8 | 16.382 | 9 | −46.54180 |  | 0.0977 |
| VASP | r2scan+rvv10 (spin) | 500 | O16 | 16.382 | 9 | −93.07050 |  | 0.0945 |
| VASP | r2scan+rvv10 (spin) | 500 | O16 | 16.382 | 10 | −93.08611 |  | 0.0901 |
| VASP | r2scan+rvv10 (spin) | 600 | O8 | 16.382 | 26 | −46.56329 | −0.103 | 0.0045 |
| VASP | r2scan+rvv10 (spin) | 500 | O8 | 12.975 | 24 | −45.84319 |  | 0.6848 |
| VASP | r2scan+rvv10 (spin) | 500 | O8 | 12.975 | 24 | −46.15198 |  | 0.6853 |
| VASP | r2scan+rvv10 (spin) | 500 | O16 | 12.975 | 22 | −92.15458 |  | 0.7489 |
| VASP | r2scan+rvv10 (spin) | 500 | Ca2O4 | 12.325 | 21 | −59.79426 |  | 0.1237 |
| VASP | r2scan+rvv10 | 600 | Ca2O4 | 12.144 | 18 | −59.81788 | 0.023 | 0.0125 |
| VASP | r2scan+rvv10 | 600 | Ca2O4 | 12.144 | 95 | −59.81779 | 0.030 | 0.0126 |
| VASP | r2scan+rvv10 (spin) | 500 | Ca8Ge4O16 | 14.464 | 6 | −319.04652 |  | 0.2041 |
| VASP | r2scan+rvv10 | 600 | Ca8Ge4O16 | 14.283 | 5 | −319.14020 | 0.009 | 0.0185 |
| VASP | r2scan+rvv10 | 600 | Ca8Ge4O16 | 14.283 | 16 | −319.14242 | −0.001 | 0.0193 |
| VASP | r2scan+rvv10 | 600 | C1O2 | 650.000 | 1 | −25.19194 | −0.000 | 0.0065 |
| VASP | r2scan+rvv10 | 600 | C1O2 | 650.000 | 1 | −25.19194 | −0.000 | 0.0066 |
| VASP | r2scan+rvv10 (spin) | 500 | C4O8 | 17.268 | 4 | −101.83379 |  | 0.3835 |
| VASP | r2scan+rvv10 | 600 | C4O8 | 13.412 | 4 | −102.13508 | −0.073 | 0.0234 |
| VASP | r2scan+rvv10 | 600 | C4O8 | 13.446 | 4 | −102.13466 | −0.009 | 0.0006 |
| VASP | r2scan+rvv10 | 600 | C4O8 | 13.446 | 15 | −102.13500 | −0.185 | 0.0004 |
| VASP | r2scan+rvv10 (spin) | 500 | C4O8 | 14.733 | 6 | −102.00402 |  | 0.3249 |
| VASP | r2scan+rvv10 | 600 | C4O8 | 13.441 | 4 | −102.13432 | −0.039 | 0.0099 |
| VASP | r2scan+rvv10 | 600 | C4O8 | 13.441 | 15 | −102.13514 | −0.208 | 0.0097 |
| VASP | r2scan+rvv10 (spin) | 500 | C2O4 | 14.759 | 18 | −50.96311 |  | 0.3321 |
| VASP | r2scan+rvv10 | 600 | C2O4 | 13.429 | 15 | −51.01568 | −0.078 | 0.0307 |
| VASP | r2scan+rvv10 | 600 | C2O4 | 13.429 | 60 | −51.01582 | −0.233 | 0.0301 |
| VASP | r2scan+rvv10 (spin) | 500 | Ca4C4O12 | 11.249 | 10 | −204.96299 |  | 0.1856 |
| VASP | r2scan+rvv10 | 600 | Ca4C4O12 | 11.009 | 8 | −205.05601 | −0.009 | 0.0039 |
| VASP | r2scan+rvv10 | 600 | Ca4C4O12 | 11.009 | 24 | −205.05611 | −0.126 | 0.0038 |
| VASP | r2scan+rvv10 (spin) | 500 | Ca16Ge16O48 | 12.122 | 3 | −885.85436 |  | 0.2712 |
| VASP | r2scan+rvv10 | 600 | Ca16Ge16O48 | 12.010 | 3 | −886.05666 | 0.023 | 0.0239 |
| VASP | r2scan+rvv10 | 600 | Ca16Ge16O48 | 12.010 | 6 | −886.06677 | −0.001 | 0.0235 |
| VASP | r2scan+rvv10 (spin) | 500 | Ca10Ge6O22 | 13.695 | 7 | −429.39062 |  | 0.2512 |
| VASP | r2scan+rvv10 | 600 | Ca10Ge6O22 | 13.502 | 6 | −429.50825 | 0.050 | 0.0040 |
| VASP | r2scan+rvv10 | 600 | Ca10Ge6O22 | 13.502 | 26 | −429.51034 | −0.166 | 0.0044 |
